# A search under pressure: LuGa2W3

DFT here is VASP in r²SCAN+rVV10.

S1 at 20 GPa, as DFT relaxed it:
P21/m; a 6.363, b 4.286, c 13.805, α 90.0, β 96.6, γ 90.0
Lu 2e 0.714 0.750 0.356
Lu 2e 0.786 0.250 0.643
Ga 2e 0.945 0.250 0.293
Ga 2e 0.971 0.750 0.536
Ga 2e 0.452 0.250 0.293
Ga 2e 0.547 0.750 0.536
W 2e 0.875 0.250 0.998
W 2e 0.163 0.250 0.153
W 2e 0.916 0.750 0.165
W 2e 0.374 0.250 0.998
W 2e 0.663 0.250 0.153
W 2e 0.416 0.750 0.165
Lu has 12 or 16 neighbours at 2.79–3.52 Å; Ga has 9 neighbours at 2.36–3.19 Å; W has 12 or 14 neighbours at 2.48–3.19 Å.

VASP's OSZICAR for S1 at 20 GPa, and the stress from its OUTCAR, to which the script adds a correction for the finite basis (the Pulay stress):
       N       E                     dE             d eps       ncg     rms          rms(c)
DAV:   1    -0.882120630305E+03   -0.88212E+03   -0.22239E+01 28335   0.312E+01    0.105E+02
DAV:   2    -0.883669113368E+03   -0.15485E+01   -0.54107E+01 27825   0.349E+01    0.590E+01
DAV:   3    -0.898635455303E+03   -0.14966E+02   -0.93541E+01 30525   0.787E+01    0.565E+01
DAV:   4    -0.877757093828E+03    0.20878E+02   -0.12869E+02 28605   0.313E+01    0.158E+01
DAV:   5    -0.878396719272E+03   -0.63963E+00   -0.12088E+01 26250   0.145E+01    0.293E+01
DAV:   6    -0.878540194221E+03   -0.14347E+00   -0.16313E+00 28425   0.427E+00    0.208E+01
DAV:   7    -0.878582026435E+03   -0.41832E-01   -0.15485E-01 29535   0.162E+00    0.204E+01
DAV:   8    -0.878679649491E+03   -0.97623E-01   -0.76581E-02 28605   0.339E+00    0.197E+01
DAV:   9    -0.878563566023E+03    0.11608E+00   -0.17455E-01 27870   0.373E+00    0.569E+00
DAV:  10    -0.878463409702E+03    0.10016E+00   -0.19122E-01 28515   0.422E+00    0.541E+00
DAV:  11    -0.878475411259E+03   -0.12002E-01   -0.62794E-02 25830   0.798E-01    0.600E+00
DAV:  12    -0.878472414261E+03    0.29970E-02   -0.56721E-03 28935   0.504E-01    0.582E+00
DAV:  13    -0.878471431446E+03    0.98282E-03   -0.11702E-03 29325   0.134E-01    0.565E+00
DAV:  14    -0.878459433528E+03    0.11998E-01   -0.72522E-03 28575   0.110E+00    0.516E+00
DAV:  15    -0.878447324698E+03    0.12109E-01   -0.39529E-02 28530   0.250E+00    0.298E+00
DAV:  16    -0.878448634001E+03   -0.13093E-02   -0.14725E-02 27285   0.441E-01    0.240E+00
DAV:  17    -0.878448216881E+03    0.41712E-03   -0.13188E-03 29655   0.215E-01    0.226E+00
DAV:  18    -0.878447723424E+03    0.49346E-03   -0.27758E-04 27150   0.182E-01    0.215E+00
DAV:  19    -0.878446656077E+03    0.10673E-02   -0.14794E-03 26805   0.329E-01    0.188E+00
DAV:  20    -0.878446487136E+03    0.16894E-03   -0.47935E-04 28080   0.971E-02    0.169E+00
DAV:  21    -0.878446549774E+03   -0.62638E-04   -0.16746E-04 29100   0.135E-01    0.155E+00
DAV:  22    -0.878446395085E+03    0.15469E-03   -0.96009E-05 23850   0.705E-02    0.141E+00
DAV:  23    -0.878446116826E+03    0.27826E-03   -0.23218E-04 26910   0.100E-01    0.119E+00
DAV:  24    -0.878445976777E+03    0.14005E-03   -0.15614E-04 28845   0.689E-02    0.978E-01
DAV:  25    -0.878445854704E+03    0.12207E-03   -0.88161E-05 26205   0.752E-02    0.818E-01
DAV:  26    -0.878445780651E+03    0.74053E-04   -0.64497E-05 26745   0.317E-02    0.675E-01
DAV:  27    -0.878445662095E+03    0.11856E-03   -0.17748E-04 25635   0.797E-02    0.420E-01
DAV:  28    -0.878445660592E+03    0.15034E-05   -0.57753E-05 24960   0.253E-02
   1 F= -.87844566E+03 E0= -.87842882E+03  d E =-.336755E-01
  in kB     198.80686   198.11004   198.22439     0.00000     0.00000    -0.00034
  external pressure =      198.38 kB  Pullay stress =        0.00 kB

S2 at 20 GPa, as DFT relaxed it:
Cmcm; a 4.280, b 27.465, c 6.350, α 90.0, β 90.0, γ 90.0
Lu 4c 0.500 0.822 0.750
Lu 4c 0.000 0.679 0.750
Ga 8f 0.000 0.853 0.997
Ga 8f 0.000 0.768 0.035
W 4a 0.000 0.000 0.000
W 8f 0.500 0.918 0.000
W 4c 0.500 0.000 0.750
W 4c 0.000 0.923 0.750
W 4c 0.500 0.577 0.750
Lu has 12 or 16 neighbours at 2.79–3.52 Å; Ga has 9 neighbours at 2.35–3.17 Å; W has 12 or 14 neighbours at 2.48–3.18 Å.

VASP's OSZICAR for S2 at 20 GPa, and the stress from its OUTCAR, to which the script adds a correction for the finite basis (the Pulay stress):
       N       E                     dE             d eps       ncg     rms          rms(c)
DAV:   1    -0.879297180026E+03   -0.87930E+03   -0.15380E+01 22608   0.186E+01    0.138E+02
DAV:   2    -0.879197001564E+03    0.10018E+00   -0.11894E+01 24568   0.118E+01    0.861E+01
DAV:   3    -0.893915797419E+03   -0.14719E+02   -0.57880E+01 26152   0.482E+01    0.239E+01
DAV:   4    -0.876653674313E+03    0.17262E+02   -0.57560E+01 27808   0.441E+01    0.794E+00
DAV:   5    -0.878417143817E+03   -0.17635E+01   -0.13407E+01 25160   0.804E+00    0.704E+00
DAV:   6    -0.878379030580E+03    0.38113E-01   -0.11050E+00 24608   0.349E+00    0.104E+01
DAV:   7    -0.878402078232E+03   -0.23048E-01   -0.11823E-01 25280   0.870E-01    0.969E+00
DAV:   8    -0.878432507066E+03   -0.30429E-01   -0.26911E-02 25360   0.192E+00    0.112E+01
DAV:   9    -0.878401019719E+03    0.31487E-01   -0.62287E-02 23792   0.221E+00    0.954E+00
DAV:  10    -0.878374270446E+03    0.26749E-01   -0.59899E-02 27584   0.172E+00    0.118E+01
DAV:  11    -0.878376188627E+03   -0.19182E-02   -0.25455E-02 27136   0.785E-01    0.114E+01
DAV:  12    -0.878375193615E+03    0.99501E-03   -0.46487E-03 24896   0.195E-01    0.112E+01
DAV:  13    -0.878375845095E+03   -0.65148E-03   -0.75910E-04 27296   0.844E-02    0.113E+01
DAV:  14    -0.878374855273E+03    0.98982E-03   -0.15930E-03 26280   0.197E-01    0.110E+01
DAV:  15    -0.878379023828E+03   -0.41686E-02   -0.25388E-02 28168   0.758E-01    0.117E+01
DAV:  16    -0.878373103788E+03    0.59200E-02   -0.73010E-03 23952   0.316E-01    0.966E+00
DAV:  17    -0.878371116392E+03    0.19874E-02   -0.12258E-03 26648   0.189E-01    0.865E+00
DAV:  18    -0.878369484270E+03    0.16321E-02   -0.45914E-04 22656   0.792E-02    0.782E+00
DAV:  19    -0.878363622013E+03    0.58623E-02   -0.73142E-03 25808   0.591E-01    0.423E+00
DAV:  20    -0.878362033653E+03    0.15884E-02   -0.46378E-03 28232   0.310E-01    0.217E+00
DAV:  21    -0.878361857395E+03    0.17626E-03   -0.10219E-03 26792   0.972E-02    0.160E+00
DAV:  22    -0.878361667227E+03    0.19017E-03   -0.77306E-04 25368   0.172E-01    0.714E-01
DAV:  23    -0.878361695727E+03   -0.28500E-04   -0.57680E-04 25592   0.121E-01    0.319E-01
DAV:  24    -0.878361790359E+03   -0.94632E-04   -0.24030E-04 23392   0.502E-02    0.207E-01
DAV:  25    -0.878361745828E+03    0.44530E-04   -0.76713E-05 19328   0.582E-02    0.207E-01
DAV:  26    -0.878361758611E+03   -0.12783E-04   -0.17270E-05 14264   0.140E-02    0.180E-01
DAV:  27    -0.878361757414E+03    0.11970E-05   -0.37737E-06 11128   0.162E-02
   1 F= -.87836176E+03 E0= -.87834193E+03  d E =-.396507E-01
  in kB     193.05838   192.09924   198.40974     0.00000     0.00000     0.00000
  external pressure =      194.52 kB  Pullay stress =        0.00 kB

S4 at 20 GPa, as DFT relaxed it:
C2/m; a 17.088, b 6.361, c 15.159, α 90.0, β 115.0, γ 90.0
Lu 4i 0.260 0.000 0.859
Lu 4i 0.990 0.500 0.142
Lu 4i 0.259 0.500 0.857
Lu 4i 0.991 0.000 0.139
Ga 8j 0.110 0.749 0.793
Ga 8j 0.577 0.765 0.037
Ga 8j 0.640 0.749 0.207
Ga 8j 0.826 0.780 0.037
W 4i 0.875 0.000 0.500
W 8j 0.187 0.750 0.665
W 4i 0.692 0.000 0.346
W 4f 0.250 0.250 0.500
W 4i 0.058 0.000 0.654
W 8j 0.063 0.250 0.335
W 4h 0.000 0.750 0.500
W 4i 0.875 0.500 0.500
W 4i 0.693 0.500 0.346
W 4i 0.058 0.500 0.654
Lu has 15 or 16 neighbours at 2.79–3.55 Å; Ga has 9 neighbours at 2.34–3.14 Å; W has 12 or 14 neighbours at 2.48–3.18 Å.

VASP's OSZICAR for S4 at 20 GPa, and the stress from its OUTCAR, to which the script adds a correction for the finite basis (the Pulay stress):
       N       E                     dE             d eps       ncg     rms          rms(c)
DAV:   1    -0.175697157943E+04   -0.17570E+04   -0.24066E+01 44616   0.247E+01    0.197E+02
DAV:   2    -0.175672068316E+04    0.25090E+00   -0.44719E+00 48588   0.132E+01    0.122E+02
DAV:   3    -0.176061938818E+04   -0.38987E+01   -0.14079E+01 48084   0.309E+01    0.107E+01
DAV:   4    -0.175649637719E+04    0.41230E+01   -0.82448E+00 50364   0.264E+01    0.601E+00
DAV:   5    -0.175669138361E+04   -0.19501E+00   -0.22834E+00 45876   0.452E+00    0.793E+00
DAV:   6    -0.175675595183E+04   -0.64568E-01   -0.34120E-01 47616   0.212E+00    0.122E+01
DAV:   7    -0.175673231016E+04    0.23642E-01   -0.10938E-01 48576   0.239E+00    0.110E+01
DAV:   8    -0.175671500645E+04    0.17304E-01   -0.85750E-02 45492   0.172E+00    0.789E+00
DAV:   9    -0.175671290164E+04    0.21048E-02   -0.28475E-02 47928   0.191E+00    0.678E+00
DAV:  10    -0.175671172875E+04    0.11729E-02   -0.11859E-02 50712   0.432E-01    0.611E+00
DAV:  11    -0.175671386929E+04   -0.21405E-02   -0.38063E-03 47712   0.240E-01    0.683E+00
DAV:  12    -0.175670585569E+04    0.80136E-02   -0.11637E-02 46068   0.700E-01    0.315E+00
DAV:  13    -0.175670512325E+04    0.73244E-03   -0.49024E-03 47196   0.628E-01    0.237E+00
DAV:  14    -0.175670480818E+04    0.31507E-03   -0.16992E-03 49056   0.246E-01    0.181E+00
DAV:  15    -0.175670466177E+04    0.14642E-03   -0.46266E-04 51048   0.138E-01    0.143E+00
DAV:  16    -0.175670440768E+04    0.25409E-03   -0.29002E-04 46044   0.278E-01    0.831E-01
DAV:  17    -0.175670422949E+04    0.17819E-03   -0.42712E-04 43812   0.465E-01    0.381E-01
DAV:  18    -0.175670422423E+04    0.52583E-05   -0.43989E-04 46560   0.165E-01    0.266E-01
DAV:  19    -0.175670424409E+04   -0.19861E-04   -0.21763E-04 30876   0.337E-02    0.265E-01
DAV:  20    -0.175670425263E+04   -0.85440E-05   -0.31395E-05 24852   0.244E-02
   1 F= -.17567043E+04 E0= -.17566693E+04  d E =-.699447E-01
  in kB     189.62819   190.10641   189.30417     0.00000    -0.00000    -0.28415
  external pressure =      189.68 kB  Pullay stress =        0.00 kB

LuGa2 at 20 GPa, as DFT relaxed it:
P6/mmm; a 4.194, b 4.194, c 3.109, α 90.0, β 90.0, γ 120.0
Lu 1a 0.000 0.000 0.000
Ga 2d 0.667 0.333 0.500
Lu has 14 neighbours at 2.88–3.11 Å; Ga has 9 neighbours at 2.42–2.88 Å.

VASP's OSZICAR for LuGa2 at 20 GPa, and the stress from its OUTCAR, to which the script adds a correction for the finite basis (the Pulay stress):
       N       E                     dE             d eps       ncg     rms          rms(c)
DAV:   1    -0.607127020137E+02   -0.60713E+02   -0.11795E+00 13504   0.891E+00    0.599E+00
DAV:   2    -0.606910613488E+02    0.21641E-01   -0.11276E-01  8000   0.511E+00    0.405E+00
DAV:   3    -0.606976212445E+02   -0.65599E-02   -0.15947E-02 10096   0.131E+00    0.209E+00
DAV:   4    -0.607021057816E+02   -0.44845E-02   -0.12260E-02  9600   0.119E+00    0.531E+00
DAV:   5    -0.606967084289E+02    0.53974E-02   -0.39681E-03  9824   0.416E-01    0.889E-01
DAV:   6    -0.606966184850E+02    0.89944E-04   -0.16051E-04  8144   0.495E-02    0.293E-01
DAV:   7    -0.606965951818E+02    0.23303E-04   -0.11053E-05  9744   0.213E-02    0.634E-02
DAV:   8    -0.606965896396E+02    0.55421E-05   -0.80344E-07  8320   0.958E-03    0.258E-02
DAV:   9    -0.606965871371E+02    0.25025E-05   -0.19922E-07  5840   0.354E-03    0.614E-03
DAV:  10    -0.606965859592E+02    0.11779E-05   -0.46713E-08  3744   0.156E-03    0.317E-03
DAV:  11    -0.606965855885E+02    0.37075E-06   -0.16587E-08  3616   0.991E-04
   1 F= -.60696586E+02 E0= -.60694812E+02  d E =-.354777E-02
  in kB     179.97657   179.97657   226.72649     0.00000    -0.00000     0.00000
  external pressure =      195.56 kB  Pullay stress =        0.00 kB

W at 20 GPa, as DFT relaxed it:
Im-3m; a 3.105, b 3.105, c 3.105, α 90.0, β 90.0, γ 90.0
W 2a 0.000 0.000 0.000
W has 14 neighbours at 2.69–3.10 Å.

VASP's OSZICAR for W at 20 GPa, and the stress from its OUTCAR, to which the script adds a correction for the finite basis (the Pulay stress):
       N       E                     dE             d eps       ncg     rms          rms(c)
DAV:   1    -0.530975703166E+02   -0.53098E+02   -0.43109E-01  5760   0.484E+00    0.402E+01
DAV:   2    -0.530960509011E+02    0.15194E-02   -0.21361E-03  7488   0.340E-01    0.246E+01
DAV:   3    -0.530964547922E+02   -0.40389E-03   -0.26940E-03  6280   0.374E-01    0.116E+00
DAV:   4    -0.530963549762E+02    0.99816E-04   -0.52769E-05  6696   0.690E-02    0.451E-01
DAV:   5    -0.530963419259E+02    0.13050E-04   -0.23838E-05  6728   0.382E-02    0.107E-01
DAV:   6    -0.530963400742E+02    0.18518E-05   -0.75009E-07  6728   0.774E-03    0.294E-02
DAV:   7    -0.530963402488E+02   -0.17463E-06   -0.32230E-08  3560   0.125E-03
   1 F= -.53096340E+02 E0= -.53095897E+02  d E =-.886205E-03
  in kB     191.87286   191.87286   191.87286    -0.00000     0.00000    -0.00000
  external pressure =      191.87 kB  Pullay stress =        0.00 kB
